# A search for the easiest hydrolysis for F1-1: Mg5Zn8Sn5O4F28

Its self-consistent runs, the preliminary ones and those for corrections included. Energies and band edges depend on the cutoff and k-points, and different programs and functionals share no zero
| Program | Functional | Cutoff (eV) | Cell | Å³/atom | k-points | Energy (eV) | Pressure (GPa) | Largest force (eV/Å) |
| --- | --- | --- | --- | --- | --- | --- | --- | --- |
| VASP | r2scan+rvv10 (spin) | 500 | Mg2F4 | 10.788 | 20 | −42.61829 |  | 0.0567 |
| VASP | r2scan+rvv10 | 600 | Mg2F4 | 10.663 | 16 | −42.62235 | −0.072 | 0.0026 |
| VASP | r2scan+rvv10 | 600 | Mg2F4 | 10.663 | 63 | −42.62247 | −0.071 | 0.0030 |
| VASP | r2scan+rvv10 (spin) | 500 | Sn8F16 | 18.086 | 6 | −297.78426 |  | 0.1090 |
| VASP | r2scan+rvv10 | 600 | Sn8F16 | 16.644 | 6 | −297.94433 | 0.050 | 0.0166 |
| VASP | r2scan+rvv10 | 600 | Sn8F16 | 16.644 | 20 | −297.94736 | 0.072 | 0.0182 |
| VASP | r2scan+rvv10 (spin) | 500 | Zn2F4 | 11.515 | 15 | −43.90478 |  | 0.0088 |
| VASP | r2scan+rvv10 | 600 | Zn2F4 | 11.451 | 12 | −43.88317 | −0.113 | 0.0015 |
| VASP | r2scan+rvv10 | 600 | Zn2F4 | 11.451 | 42 | −43.88317 | −0.083 | 0.0017 |
| VASP | r2scan+rvv10 (spin) | 500 | Sn2O4 | 12.091 | 15 | −83.33456 |  | 0.0493 |
| VASP | r2scan+rvv10 | 600 | Sn2O4 | 12.022 | 12 | −83.33614 | −0.017 | 0.0026 |
| VASP | r2scan+rvv10 | 600 | Sn2O4 | 12.022 | 42 | −83.34061 | 0.068 | 0.0047 |
| VASP | r2scan+rvv10 | 600 | O1H2 | 650.000 | 1 | −15.06425 | −0.002 | 0.0013 |
| VASP | r2scan+rvv10 | 600 | O1H2 | 650.000 | 1 | −15.06427 | −0.002 | 0.0012 |
| VASP | r2scan+rvv10 | 600 | F1H1 | 975.000 | 1 | −9.02222 | 0.001 | 0.0004 |
| VASP | r2scan+rvv10 (spin) | 500 | Zn4F4H4O4 | 8.947 | 12 | −111.46768 |  | 0.1228 |
| VASP | r2scan+rvv10 | 600 | Zn4F4H4O4 | 8.855 | 10 | −111.45727 | 0.010 | 0.0061 |
| VASP | r2scan+rvv10 | 600 | Zn4F4H4O4 | 8.855 | 36 | −111.45751 | −0.009 | 0.0067 |
| VASP | r2scan+rvv10 (spin) | 500 | Mg2F4 | 10.794 | 15 | −42.63151 |  | 0.0286 |
| VASP | r2scan+rvv10 | 600 | Mg2F4 | 10.663 | 12 | −42.62252 | −0.068 | 0.0003 |
| VASP | r2scan+rvv10 | 600 | Mg2F4 | 10.663 | 42 | −42.62253 | −0.066 | 0.0005 |
| VASP | r2scan+rvv10 (spin) | 500 | Sn12O24 | 12.013 | 6 | −499.65001 |  | 0.0407 |
| VASP | r2scan+rvv10 | 600 | Sn12O24 | 11.934 | 6 | −499.66321 | 0.078 | 0.0116 |
| VASP | r2scan+rvv10 | 600 | Sn12O24 | 11.934 | 18 | −499.67825 | 0.048 | 0.0098 |
| VASP | r2scan+rvv10 (spin) | 500 | Mg2Zn2F8 | 11.004 | 12 | −86.47923 |  | 0.0660 |
| VASP | r2scan+rvv10 | 600 | Mg2Zn2F8 | 10.881 | 12 | −86.44338 | −0.093 | 0.0023 |
| VASP | r2scan+rvv10 | 600 | Mg2Zn2F8 | 10.881 | 39 | −86.44448 | −0.053 | 0.0039 |
| VASP | r2scan+rvv10 (spin) | 500 | Sn16O4F24 | 19.535 | 4 | −578.66340 |  | 0.0851 |
| VASP | r2scan+rvv10 | 600 | Sn16O4F24 | 18.435 | 4 | −578.75719 | −0.009 | 0.0161 |
| VASP | r2scan+rvv10 | 600 | Sn16O4F24 | 18.435 | 12 | −578.76104 | −0.010 | 0.0166 |
| VASP | r2scan+rvv10 (spin) | 500 | Zn6H4O4F8 | 9.942 | 10 | −155.18126 |  | 0.1272 |
| VASP | r2scan+rvv10 | 600 | Zn6H4O4F8 | 9.785 | 8 | −155.18721 | −0.089 | 0.0383 |
| VASP | r2scan+rvv10 | 600 | Zn6H4O4F8 | 9.785 | 33 | −155.18753 | −0.062 | 0.0389 |
